# Thermal conductivity of the lattice: Ge2Bi3Sb3F32, polymorph S76

The nominal charges in Ge2Bi3Sb3F32 are Ge +4, Bi +3, Sb +5 and F -1.

Thermal conductivity of the lattice of polymorph S76, from three-phonon and isotope scattering in the learned potential (phono3py, relaxation times, with the terms between branches)
| T (K) | Mean over directions (W/(m K)) | Share from coherence between branches |
| --- | --- | --- |
| 100 | 0.470 | 42% |
| 200 | 0.491 | 69% |
| 300 | 0.535 | 79% |
| 600 | 0.619 | 89% |
| 900 | 0.675 | 93% |

At 300 K, in W/(m K)
| Mean | Error bar | Along a | Along b | Along c | Mean with 30 nm grains |
| --- | --- | --- | --- | --- | --- |
| 0.53 | ±0.07 | 0.578 | 0.497 | 0.518 | 0.525 |

Sources of the error bar of S76, added in quadrature
| Source | Arithmetic | Change (W/(m K)) |
| --- | --- | --- |
| Mesh, carried on to an endless one | (0.535 − 0.497)/(∛(160/45) − 1) | 0.072 |
| Range of the constants | 0.495 − 0.497 | −0.002 |

Diffusivity κ/C and effusivity √(κC) of S76, from the mean conductivity and the harmonic heat capacity
| T (K) | κ (W/(m K)) | C (MJ/(m³ K)) | Diffusivity (mm²/s) | Effusivity (W √s/(m² K)) |
| --- | --- | --- | --- | --- |
| 100 | 0.470 | 1.29 | 0.364 | 780 |
| 300 | 0.535 | 2.41 | 0.222 | 1140 |
| 600 | 0.619 | 2.79 | 0.222 | 1310 |

The modes of S76 at 300 K, with medians weighted by the heat carried as particles
| Median frequency (THz) | Speed (km/s) | Lifetime (ps) | Mean free path (nm) |
| --- | --- | --- | --- |
| 1.2 | 1.07 | 0.84 | 0.78 |

Anharmonicity of S76
| T (K) | Width ÷ frequency, capped at 100%, mean by heat capacity | Heat capacity in overdamped modes | Anharmonic share of the rms force |
| --- | --- | --- | --- |
| 100 | 3.2% | 0.0% | 21% |
| 300 | 7.3% | 0.0% | 33% |
| 600 | 13.5% | 0.1% | 53% |

Limits and warnings
The bar is the mean's alone, and covers the mesh and the range of the third-order constants, but those constants weren't tested against DFT for S76. It doesn't cover the harmonic supercell's size, four-phonon scattering, the shift of frequencies with temperature or defects, which may matter more.
The formula for the coherence counts beating within one layer, chain or molecular unit as flow, even where no force joins that unit to the next. So it can overstate the conductivity across weak bonds, and with it the mean, which the bar doesn't cover.
With the force constants interpolated between the supercell's own wave vectors, S76 has imaginary modes down to 0.29i THz, which are left out of any sum that meets them. At q = (1/6, 0, 1/6) in the conventional cell's reciprocal axes, interpolation gives 0.29i THz, and a supercell that holds that wave vector gives 0.40 THz. So that mode is an artefact of the interpolation.
In S76 53% of the rms force at 600 K isn't harmonic, so its values at that temperature and above are rough.
No separate long-range electric term is added to the phonons, so the splitting of longitudinal from transverse optical modes is missing at Γ and rough near it.
The values are for a perfect crystal, and assume that the phase survives at each temperature.

Wall time and hardware
The test of anharmonicity, the third-order constants and phono3py's three runs, in the learned potential, for S76 (40 atoms in the cell): 1,471 s on one H100 and 20 CPU cores, both shared with up to five other calculations.




